# The study of a defect in HSE06 for F1-1: Li4MgN2O8

Its self-consistent runs, the preliminary ones and those for corrections included. Energies and band edges depend on the cutoff and k-points, and different programs and functionals share no zero. A gap that is reported also takes in k-points off these meshes
| Program | Functional | Cutoff (eV) | Cell | Å³/atom | k-points | Energy (eV) | Band edges on its mesh (eV) | Pressure (GPa) | Largest force (eV/Å) |
| --- | --- | --- | --- | --- | --- | --- | --- | --- | --- |
| Our DFT code | r2scan+rvv10 | 500 | Li16Mg4N8O32 | 9.454 | 10 | −32249.35561 | 4.0802 6.0248 | −0.008 | 0.0653 |
| Our DFT code | r2scan+rvv10 | 500 | Li16Mg4N8O32 | 9.443 | 10 | −32249.36078 | 4.0960 6.0241 | 0.002 | 0.0022 |
| Our DFT code | r2scan+rvv10 | 500 | Li16Mg4N8O32 | 9.443 | 37 | −32249.36066 | 4.0960 6.0235 | 0.002 | 0.0023 |
| Our DFT code | r2scan (the frozen core as stored) | 500 | Li16Mg4N8O32 | 9.443 | 10 | −32263.29668 | 4.1121 6.0311 | 0.786 | 0.0710 |
| Our DFT code | r2scan (the frozen core as stored) | 500 | Li16Mg4N8O32 | 9.443 | 37 | −32263.29656 | 4.1121 6.0305 | 0.786 | 0.0710 |
| Our DFT code | r2scan (the frozen core as stored) | 500 | Li16Mg4N8O32 | 9.443 | 37 | −32263.29656 | 4.1121 6.0305 |  |  |
| Our DFT code | hse06 (the frozen core as stored) | 500 | Li16Mg4N8O32 | 9.443 | 7 | −32192.48512 | 3.3677 6.4990 |  |  |
| Our DFT code | r2scan (the frozen core as stored) | 500 | Li16Mg4N8O32 | 9.443 | 22 | −32263.29657 | 4.1121 6.0302 | 0.786 | 0.0710 |
| VASP | r2scan | 420 | Li16Mg4N8O32 | 9.443 | 22 | −403.89708 |  | −1.225 | 0.6492 |
| VASP | r2scan+rvv10 | 420 | Li16Mg4N8O32 | 9.443 | 22 | −395.98516 |  | −2.065 | 0.7127 |
| Our DFT code | r2scan | 500 | Li16Mg4N8O32 | 9.443 | 10 | −32263.26917 | 4.1136 6.0351 | 0.825 | 0.0598 |
| Our DFT code | r2scan | 500 | Li16Mg4N8O32 | 9.443 | 37 | −32263.26905 | 4.1136 6.0345 | 0.825 | 0.0598 |
| Our DFT code | r2scan | 500 | Li16Mg4N8O32 | 9.443 | 10 | −32263.26917 | 4.1136 6.0351 |  |  |
| Our DFT code | r2scan | 500 | Li16Mg4N8O32 | 9.443 | 16 | −32263.26912 | 4.1136 6.0351 |  |  |

Its other runs
| Program | Run | Functional | Cutoff or basis | Atoms | k-mesh | Charge | Energy (eV) | Levels round the gap (eV) |
| --- | --- | --- | --- | --- | --- | --- | --- | --- |
| VASP | supercell | pbesol | 420 eV | 120 | one point |  | −715.08702 | 1.756 1.901 3.430 3.522 |
| VASP | supercell | pbesol | 420 eV | 120 | one point | -1 | −710.25731 | 2.031 2.053 3.334 3.419 |
| VASP | supercell | pbesol | 420 eV | 120 | one point | -1 | −710.26740 | 2.023 2.043 3.333 3.420 |
| VASP | supercell | pbesol | 420 eV | 120 | one point | +1 | −713.97652 | 1.545 1.651 1.691 3.417 |
| VASP | supercell | pbesol | 420 eV | 120 | one point | +1 | −713.97758 | 1.549 1.655 1.697 3.415 |
| VASP | supercell | pbesol | 420 eV | 120 | one point | +1 | −714.27508 | 1.894 1.970 3.300 3.433 |
| VASP | supercell | pbesol | 420 eV | 120 | one point | +1 | −714.06518 | 1.480 1.606 3.417 3.504; 1.590 1.665 1.742 1.840 |
| VASP | supercell | pbesol | 420 eV | 120 | one point | +3 | −716.90352 | 1.211 1.253 1.286 1.440 |
| VASP | supercell | pbesol | 420 eV | 120 | one point | +3 | −716.90349 | 1.222 1.258 1.293 1.446 |
| VASP | supercell | pbesol | 420 eV | 120 | one point | +3 | −717.79123 | 1.509 1.546 1.597 3.386 |
| VASP | supercell | pbesol | 420 eV | 120 | one point | +3 | −717.12452 | 1.253 1.268 1.505 3.498; 1.297 1.345 1.465 1.551 |
| VASP | supercell | pbesol | 420 eV | 120 | one point | +3 | −717.16997 | 1.185 1.257 3.500 3.578; 1.321 1.362 1.463 1.515 |
| VASP | supercell | pbesol | 420 eV | 120 | one point |  | −712.25739 | 1.742 1.773 3.376 3.463; 1.782 1.872 1.951 3.377 |
| VASP | supercell | pbesol | 420 eV | 120 | one point |  | −710.95681 | 1.913 3.336 3.427 3.499; 1.842 1.915 3.439 3.533 |
| VASP | supercell | pbesol | 420 eV | 120 | one point |  | −712.26018 | 1.741 1.772 3.374 3.461; 1.782 1.872 1.947 3.376 |
| VASP | supercell | pbesol | 420 eV | 120 | one point | +2 | −716.18076 | 1.631 1.667 3.342 3.487; 1.701 1.729 1.844 3.344 |
| VASP | supercell | pbesol | 420 eV | 120 | one point | +2 | −716.18022 | 1.639 1.677 3.338 3.481; 1.712 1.738 1.851 3.340 |
| VASP | supercell | r2scan+rvv10 | 420 eV | 120 | one point |  | −792.08295 | 1.497 1.639 3.434 3.523 |
| VASP | supercell | r2scan+rvv10 | 420 eV | 120 | one point | -1 | −785.17778 | 1.800 1.816 3.327 3.410 |
| VASP | supercell | r2scan+rvv10 | 420 eV | 120 | one point | +1 | −788.77690 | 1.633 1.714 3.281 3.430 |
| VASP | supercell | r2scan+rvv10 | 420 eV | 120 | one point | +3 | −791.75816 | 1.250 1.276 1.352 3.375 |
| VASP | supercell | r2scan+rvv10 | 420 eV | 120 | one point |  | −786.95211 | 1.450 1.487 3.383 3.469; 1.571 1.608 1.752 3.384 |
| VASP | supercell | r2scan+rvv10 | 420 eV | 120 | one point | +2 | −790.46381 | 1.309 1.363 3.331 3.489; 1.384 1.527 1.681 3.332 |
| VASP | supercell distorted for a carrier | pbesol | 420 eV | 120 | one point | -1 | −709.79657 | 2.430 2.907 3.289 3.353 |
| VASP | supercell distorted for a carrier | pbesol | 420 eV | 120 | one point | -1 | −709.82292 | 2.403 2.884 3.289 3.350 |
| VASP | supercell distorted for a carrier | pbesol | 420 eV | 120 | one point | -1 | −709.86535 | 2.522 2.800 3.248 3.375 |
| VASP | supercell distorted for a carrier | pbesol | 420 eV | 120 | one point | -1 | −709.84535 | 2.409 2.860 3.292 3.358 |
| VASP | supercell distorted for a carrier | r2scan+rvv10 | 420 eV | 120 | one point | -1 | −784.65510 | 2.293 2.794 3.272 3.330 |
| VASP | supercell distorted for a carrier | r2scan+rvv10 | 420 eV | 120 | one point | -1 | −784.73911 | 2.386 2.684 3.236 3.362 |
| VASP | supercell | pbesol | 420 eV | 120 | one point | -1 | −710.26987 | 2.023 2.039 3.332 3.418 |
| VASP | supercell | pbesol | 420 eV | 120 | one point | -1 | −710.26989 | 2.023 2.042 3.332 3.418 |
| VASP | supercell | pbesol | 420 eV | 120 | one point |  | −715.08399 | 1.767 1.913 3.428 3.517 |
| VASP | supercell | hse06 | 420 eV | 120 | one point | +1 | −848.42761 | 0.903 0.982 3.764 3.924 |
| VASP | supercell | hse06 | 420 eV | 120 | one point |  | −849.16607 | 0.757 0.904 3.912 4.012 |
| VASP | supercell | hse06 | 420 eV | 120 | one point |  | −845.74290 | 0.705 0.832 3.860 3.957; 0.892 1.013 1.534 3.861 |
| VASP | supercell | hse06 | 420 eV | 120 | one point | -1 | −844.50627 | 1.092 1.143 3.794 3.888 |
| VASP | supercell | hse06 | 420 eV | 120 | one point |  | −846.17622 | 0.852 0.892 3.915 4.012; 0.867 0.915 2.107 3.916 |
